# A swap for F3-1: KH2Pb2AuO4

Its self-consistent runs, the preliminary ones and those for corrections included. Energies and band edges depend on the cutoff and k-points, and different programs and functionals share no zero. A gap that is reported also takes in k-points off these meshes
| Program | Functional | Cutoff (eV) | Cell | Å³/atom | k-points | Energy (eV) | Band edges on its mesh (eV) | Pressure (GPa) | Largest force (eV/Å) |
| --- | --- | --- | --- | --- | --- | --- | --- | --- | --- |
| Our DFT code | r2scan+rvv10 | 500 | K4Pb8Au4O16H8 | 15.988 | 8 | −163371.53763 | 6.9211 9.3401 | −0.281 | 0.0727 |
| Our DFT code | r2scan+rvv10 | 500 | K4Pb8Au4O16H8 | 15.962 | 8 | −163371.54387 | 6.9590 9.3822 | 0.003 | 0.0044 |
| Our DFT code | r2scan+rvv10 | 500 | K4Pb8Au4O16H8 | 15.962 | 25 | −163371.54364 | 7.0651 9.3778 | 0.003 | 0.0043 |
| Our DFT code | r2scan+rvv10 | 500 | Pb24K12Au12O48H24 | 15.962 | 3 | −490113.47265 | 7.1296 9.3125 | 0.118 | 0.0093 |
| Our DFT code | r2scan+rvv10 (spin) | 500 | Pb24K12Au12O48H24 | 15.962 | 3 | −490113.47265 | 7.1296 9.3125 | 0.118 | 0.0092 |
| Our DFT code | r2scan+rvv10 (spin) | 500 | Pb24K12Au12O48H24 | 15.962 | 3 | −490113.47265 | 7.1296 9.3125 | 0.118 | 0.0093 |
| Our DFT code | r2scan+rvv10 | 500 | K12Au12Pb24O48H24 | 15.962 | 3 | −490113.09476 | 7.1149 9.3221 | −0.030 | 0.0185 |
| Our DFT code | r2scan+rvv10 (spin) | 500 | K12Au12Pb24O48H24 | 15.962 | 3 | −490113.09476 | 7.1149 9.3221 | −0.030 | 0.0184 |
| Our DFT code | r2scan+rvv10 (spin) | 500 | K12Au12Pb24O48H24 | 15.962 | 3 | −490113.09476 | 7.1149 9.3221 | −0.030 | 0.0186 |
| Our DFT code | r2scan+rvv10 | 500 | Pb24K12Au12O48H24 | 15.962 | 3 | −490113.29364 | 7.1304 9.3258 | 0.062 | 0.0183 |
| Our DFT code | r2scan+rvv10 (spin) | 500 | Pb24K12Au12O48H24 | 15.962 | 3 | −490113.29364 | 7.1303 9.3258 | 0.062 | 0.0183 |
| Our DFT code | r2scan+rvv10 (spin) | 500 | Pb24K12Au12O48H24 | 15.962 | 3 | −490113.29364 | 7.1304 9.3258 | 0.062 | 0.0183 |
| Our DFT code | r2scan+rvv10 | 500 | K4Pb8Au4O16H8 | 15.962 | 19 | −163371.54368 | 7.0469 9.3664 | 0.003 | 0.0043 |
| Our DFT code | r2scan+rvv10 | 500 | K4Pb8Au4O16H8 | 15.962 | 8 | −163371.54387 | 6.9590 9.3822 |  |  |
| Our DFT code | r2scan+rvv10 | 500 | K4Pb8Au4O16H8 | 15.962 | 7 | −163371.54027 | 7.1102 9.4027 | 0.008 | 0.0046 |
| Our DFT code | r2scan+rvv10 | 500 | Pb24K12Au12O48H24 | 15.962 | 7 | −490113.48101 | 7.0737 9.3394 | 0.114 | 0.0094 |
| Our DFT code | r2scan+rvv10 | 500 | K12Pb24Au12O48H24 | 15.962 | 3 | −490114.62053 | 7.1103 9.4023 | 0.004 | 0.0091 |
